# The study of a defect in HSE06 for F1-1: Y3Ga5B8O24

Its self-consistent runs, the preliminary ones and those for corrections included. Energies and band edges depend on the cutoff and k-points, and different programs and functionals share no zero. A gap that is reported also takes in k-points off these meshes
| Program | Functional | Cutoff (eV) | Cell | Å³/atom | k-points | Energy (eV) | Band edges on its mesh (eV) | Pressure (GPa) | Largest force (eV/Å) |
| --- | --- | --- | --- | --- | --- | --- | --- | --- | --- |
| Our DFT code | r2scan+rvv10 | 500 | Y3Ga5B8O24 | 9.689 | 16 | −45457.56955 | 6.8926 12.0038 | −0.294 | 0.1043 |
| Our DFT code | r2scan+rvv10 | 500 | Y3Ga5B8O24 | 9.667 | 16 | −45457.57289 | 6.9215 12.0773 | 0.001 | 0.0012 |
| Our DFT code | r2scan+rvv10 | 500 | Y3Ga5B8O24 | 9.667 | 50 | −45457.57295 | 6.9688 12.0773 | 0.001 | 0.0012 |
| Our DFT code | r2scan (the frozen core as stored) | 500 | Y3Ga5B8O24 | 9.667 | 16 | −45474.91406 | 6.9293 12.1171 | 1.142 | 0.0646 |
| Our DFT code | r2scan (the frozen core as stored) | 500 | Y3Ga5B8O24 | 9.667 | 50 | −45474.91411 | 6.9764 12.1171 | 1.142 | 0.0646 |
| Our DFT code | r2scan (the frozen core as stored) | 500 | Y3Ga5B8O24 | 9.667 | 50 | −45474.91411 | 6.9764 12.1171 |  |  |
| Our DFT code | hse06 (the frozen core as stored) | 500 | Y3Ga5B8O24 | 9.667 | 10 | −45374.77962 | 6.0925 12.4545 |  |  |
| Our DFT code | r2scan (the frozen core as stored) | 500 | Y3Ga5B8O24 | 9.667 | 26 | −45474.91409 | 6.9764 12.1171 | 1.142 | 0.0646 |
| VASP | r2scan | 420 | Y3Ga5B8O24 | 9.667 | 26 | −429.15456 |  | −1.055 | 0.0722 |
| VASP | r2scan+rvv10 | 420 | Y3Ga5B8O24 | 9.667 | 26 | −422.27168 |  | −2.301 | 0.0777 |
| Our DFT code | r2scan | 500 | Y3Ga5B8O24 | 9.667 | 16 | −45474.85726 | 6.9333 12.1215 | 1.248 | 0.0532 |
| Our DFT code | r2scan | 500 | Y3Ga5B8O24 | 9.667 | 50 | −45474.85732 | 6.9805 12.1215 | 1.248 | 0.0532 |
| Our DFT code | r2scan | 500 | Y3Ga5B8O24 | 9.667 | 16 | −45474.85726 | 6.9333 12.1215 |  |  |

Its other runs
| Program | Run | Functional | Cutoff or basis | Atoms | k-mesh | Charge | Energy (eV) | Levels round the gap (eV) |
| --- | --- | --- | --- | --- | --- | --- | --- | --- |
| VASP | supercell | pbesol | 420 eV | 80 | one point |  | −641.89457 | 1.908 2.008 6.720 7.401 |
| VASP | supercell | pbesol | 420 eV | 80 | one point | -1 | −638.25411 | 2.011 2.070 6.944 7.450 |
| VASP | supercell | pbesol | 420 eV | 80 | one point | -1 | −637.92312 | 1.979 2.066 6.778 7.452 |
| VASP | supercell | pbesol | 420 eV | 80 | one point | -1 | −637.86868 | 1.986 2.050 6.789 7.415 |
| VASP | supercell | pbesol | 420 eV | 80 | one point | +1 | −642.20756 | 1.824 1.877 1.918 6.956 |
| VASP | supercell | pbesol | 420 eV | 80 | one point | +1 | −642.20772 | 1.821 1.876 1.917 6.960 |
| VASP | supercell | pbesol | 420 eV | 80 | one point | +1 | −640.63120 | 1.992 2.057 2.775 6.843 |
| VASP | supercell | pbesol | 420 eV | 80 | one point |  | −640.29225 | 1.882 1.927 6.946 7.457; 1.896 1.965 2.019 6.958 |
| VASP | supercell | pbesol | 420 eV | 80 | one point |  | −640.29285 | 1.881 1.925 6.940 7.454; 1.895 1.964 2.016 6.952 |
| VASP | supercell | pbesol | 420 eV | 80 | one point |  | −640.29180 | 1.881 1.925 6.939 7.456; 1.891 1.961 2.015 6.952 |
| VASP | supercell | r2scan+rvv10 | 420 eV | 80 | one point |  | −844.53360 | 2.312 2.395 7.933 8.602 |
| VASP | supercell | r2scan+rvv10 | 420 eV | 80 | one point | -1 | −835.20751 | 2.316 2.384 8.091 8.532 |
| VASP | supercell | r2scan+rvv10 | 420 eV | 80 | one point | +1 | −838.49671 | 2.330 2.407 3.579 8.022 |
| VASP | supercell | r2scan+rvv10 | 420 eV | 80 | one point |  | −837.59246 | 2.186 2.250 8.083 8.555; 2.228 2.321 2.375 8.099 |
| VASP | supercell distorted for a carrier | pbesol | 420 eV | 80 | one point | -1 | −637.40624 | 2.537 3.490 6.976 7.370 |
| VASP | supercell distorted for a carrier | pbesol | 420 eV | 80 | one point | -1 | −637.33001 | 2.740 3.453 6.939 7.373 |
| VASP | supercell distorted for a carrier | pbesol | 420 eV | 80 | one point | -1 | −637.40491 | 2.535 3.491 6.977 7.368 |
| VASP | supercell distorted for a carrier | r2scan+rvv10 | 420 eV | 80 | one point | -1 | −834.26355 | 3.030 3.977 8.123 8.386 |
| VASP | supercell distorted for a carrier | r2scan+rvv10 | 420 eV | 80 | one point | -1 | −834.19864 | 3.257 3.944 8.083 8.418 |
| VASP | supercell | pbesol | 420 eV | 80 | one point | -1 | −638.25424 | 2.011 2.070 6.942 7.449 |
| VASP | supercell | pbesol | 420 eV | 80 | one point | -1 | −638.25749 | 2.004 2.063 6.941 7.452 |
| VASP | supercell | pbesol | 420 eV | 80 | one point |  | −641.89461 | 1.909 2.006 6.724 7.400 |
| VASP | supercell | hse06 | 420 eV | 80 | one point | -1 | −738.56347 | 1.436 1.508 8.473 8.925 |
| VASP | supercell | hse06 | 420 eV | 80 | one point |  | −742.74014 | 1.438 1.520 8.316 8.979 |
| VASP | supercell | hse06 | 420 eV | 80 | one point |  | −740.64541 | 1.391 1.472 8.467 8.924; 1.401 1.481 3.006 8.479 |
